# Phonons of S4 in DFT: KRb4Mg9Au4H27

Calculated with VASP (r²SCAN+rVV10) and phonopy.

## The displacements

| Run | Atom | Displacement (Å) | Energy above the undisplaced cell (meV) | Restoring force over displacement (eV/Å²) | Electronic steps |
| --- | --- | --- | --- | --- | --- |
| 1 | H 1 | −0.0092 0.0041 −0.0173 | 0.91 | 4.010 | 5 |
| 2 | H 1 | −0.0123 −0.0158 −0.0000 | 0.63 | 3.767 | 5 |
| 3 | H 1 | −0.0095 0.0114 0.0134 | 1.06 | 3.866 | 16 |
| 4 | H 3 | −0.0092 0.0041 −0.0173 | 0.96 | 5.060 | 5 |
| 5 | H 3 | −0.0123 −0.0158 −0.0000 | 0.57 | 2.409 | 15 |
| 6 | H 3 | −0.0095 0.0114 0.0134 | 0.56 | 2.852 | 5 |
| 7 | H 5 | −0.0092 0.0041 −0.0173 | 0.16 | 2.056 | 5 |
| 8 | H 5 | −0.0123 −0.0158 −0.0000 | 0.99 | 4.414 | 5 |
| 9 | H 5 | −0.0095 0.0114 0.0134 | 0.69 | 3.175 | 28 |
| 10 | H 7 | −0.0092 0.0041 −0.0173 | 0.76 | 3.432 | 22 |
| 11 | H 7 | −0.0123 −0.0158 −0.0000 | 0.80 | 3.276 | 16 |
| 12 | H 7 | −0.0095 0.0114 0.0134 | 0.81 | 3.277 | 20 |
| 13 | H 9 | −0.0092 0.0041 −0.0173 | 1.26 | 6.197 | 15 |
| 14 | H 9 | −0.0123 −0.0158 −0.0000 | 1.33 | 5.071 | 15 |
| 15 | H 9 | −0.0095 0.0114 0.0134 | 1.71 | 9.780 | 21 |
| 16 | H 11 | −0.0092 0.0041 −0.0173 | 0.21 | 2.471 | 15 |
| 17 | H 11 | −0.0123 −0.0158 −0.0000 | 0.94 | 4.813 | 25 |
| 18 | H 11 | −0.0095 0.0114 0.0134 | 0.75 | 3.887 | 5 |
| 19 | H 13 | −0.0092 0.0041 −0.0173 | 0.74 | 3.266 | 5 |
| 20 | H 13 | −0.0123 −0.0158 −0.0000 | 0.74 | 3.794 | 25 |
| 21 | H 13 | −0.0095 0.0114 0.0134 | 0.89 | 3.160 | 40 |
| 22 | H 15 | −0.0092 0.0041 −0.0173 | 0.69 | 4.419 | 5 |
| 23 | H 15 | −0.0123 −0.0158 −0.0000 | 0.78 | 4.599 | 38 |
| 24 | H 15 | −0.0095 0.0114 0.0134 | 2.75 | 12.879 | 16 |
| 25 | H 17 | −0.0092 0.0041 −0.0173 | 0.53 | 2.088 | 5 |
| 26 | H 17 | −0.0123 −0.0158 −0.0000 | 0.86 | 4.895 | 5 |
| 27 | H 17 | −0.0095 0.0114 0.0134 | 0.69 | 3.449 | 22 |
| 28 | H 19 | −0.0092 0.0041 −0.0173 | 0.64 | 2.055 | 15 |
| 29 | H 19 | −0.0123 −0.0158 −0.0000 | 1.03 | 4.623 | 24 |
| 30 | H 19 | −0.0095 0.0114 0.0134 | 0.64 | 3.442 | 19 |
| 31 | H 21 | −0.0092 0.0041 −0.0173 | 1.33 | 6.796 | 5 |
| 32 | H 21 | −0.0123 −0.0158 −0.0000 | 1.40 | 5.291 | 5 |
| 33 | H 21 | −0.0095 0.0114 0.0134 | 1.98 | 10.079 | 5 |
| 34 | H 23 | −0.0092 0.0041 −0.0173 | 0.71 | 3.929 | 25 |
| 35 | H 23 | −0.0123 −0.0158 −0.0000 | 0.72 | 3.624 | 19 |
| 36 | H 23 | −0.0095 0.0114 0.0134 | 0.58 | 3.101 | 16 |
| 37 | H 25 | −0.0092 0.0041 −0.0173 | 0.59 | 2.303 | 16 |
| 38 | H 25 | −0.0123 −0.0158 −0.0000 | 1.10 | 4.163 | 15 |
| 39 | H 25 | −0.0095 0.0114 0.0134 | 0.58 | 3.404 | 19 |
| 40 | H 27 | −0.0092 0.0041 −0.0173 | 1.08 | 5.732 | 24 |
| 41 | H 27 | −0.0123 −0.0158 −0.0000 | 0.81 | 5.491 | 40 |
| 42 | H 27 | −0.0095 0.0114 0.0134 | 2.24 | 11.109 | 16 |
| 43 | H 29 | −0.0092 0.0041 −0.0173 | 0.67 | 3.721 | 16 |
| 44 | H 29 | −0.0123 −0.0158 −0.0000 | 0.84 | 3.917 | 21 |
| 45 | H 29 | −0.0095 0.0114 0.0134 | 0.47 | 3.136 | 5 |
| 46 | H 31 | −0.0092 0.0041 −0.0173 | 0.71 | 1.951 | 5 |
| 47 | H 31 | −0.0123 −0.0158 −0.0000 | 0.88 | 4.409 | 5 |
| 48 | H 31 | −0.0095 0.0114 0.0134 | 0.85 | 3.777 | 14 |
| 49 | H 33 | −0.0092 0.0041 −0.0173 | 1.14 | 4.442 | 5 |
| 50 | H 33 | −0.0123 −0.0158 −0.0000 | 0.81 | 4.264 | 5 |
| 51 | H 33 | −0.0095 0.0114 0.0134 | 2.21 | 11.800 | 5 |
| 52 | H 35 | −0.0092 0.0041 −0.0173 | 0.78 | 4.015 | 15 |
| 53 | H 35 | −0.0123 −0.0158 −0.0000 | 0.91 | 4.139 | 15 |
| 54 | H 35 | −0.0095 0.0114 0.0134 | 0.59 | 4.101 | 5 |
| 55 | H 37 | −0.0092 0.0041 −0.0173 | 1.64 | 7.772 | 5 |
| 56 | H 37 | −0.0123 −0.0158 −0.0000 | 0.83 | 4.809 | 5 |
| 57 | H 37 | −0.0095 0.0114 0.0134 | 2.15 | 9.380 | 18 |
| 58 | H 39 | −0.0092 0.0041 −0.0173 | 1.33 | 4.946 | 15 |
| 59 | H 39 | −0.0123 −0.0158 −0.0000 | 0.85 | 4.539 | 35 |
| 60 | H 39 | −0.0095 0.0114 0.0134 | 2.26 | 10.813 | 5 |
| 61 | H 41 | −0.0092 0.0041 −0.0173 | 0.87 | 4.044 | 16 |
| 62 | H 41 | −0.0123 −0.0158 −0.0000 | 0.62 | 2.599 | 5 |
| 63 | H 41 | −0.0095 0.0114 0.0134 | 1.25 | 4.566 | 15 |
| 64 | H 43 | −0.0092 0.0041 −0.0173 | 0.95 | 4.988 | 5 |
| 65 | H 43 | −0.0123 −0.0158 −0.0000 | 0.67 | 3.320 | 5 |
| 66 | H 43 | −0.0095 0.0114 0.0134 | 0.14 | 3.817 | 39 |
| 67 | H 45 | −0.0092 0.0041 −0.0173 | 0.73 | 2.432 | 15 |
| 68 | H 45 | −0.0123 −0.0158 −0.0000 | 0.73 | 4.159 | 17 |
| 69 | H 45 | −0.0095 0.0114 0.0134 | 0.65 | 2.852 | 22 |
| 70 | H 47 | −0.0092 0.0041 −0.0173 | 1.41 | 4.853 | 5 |
| 71 | H 47 | −0.0123 −0.0158 −0.0000 | 0.75 | 1.956 | 19 |
| 72 | H 47 | −0.0095 0.0114 0.0134 | 1.32 | 4.906 | 15 |
| 73 | H 49 | −0.0092 0.0041 −0.0173 | 1.02 | 5.521 | 21 |
| 74 | H 49 | −0.0123 −0.0158 −0.0000 | 0.28 | 2.630 | 15 |
| 75 | H 49 | −0.0095 0.0114 0.0134 | 0.41 | 4.003 | 17 |
| 76 | H 51 | −0.0092 0.0041 −0.0173 | 0.67 | 4.959 | 24 |
| 77 | H 51 | −0.0123 −0.0158 −0.0000 | 1.07 | 4.723 | 24 |
| 78 | H 51 | −0.0095 0.0114 0.0134 | 2.44 | 12.147 | 16 |
| 79 | H 53 | −0.0092 0.0041 −0.0173 | 1.13 | 5.241 | 5 |
| 80 | H 53 | −0.0123 −0.0158 −0.0000 | 0.87 | 2.845 | 19 |
| 81 | H 53 | −0.0095 0.0114 0.0134 | 1.25 | 4.178 | 43 |
| 82 | Mg 55 | −0.0092 0.0041 −0.0173 | 1.02 | 6.825 | 40 |
| 83 | Mg 55 | −0.0123 −0.0158 −0.0000 | 1.62 | 8.003 | 5 |
| 84 | Mg 55 | −0.0095 0.0114 0.0134 | 1.58 | 7.321 | 40 |
| 85 | Mg 57 | −0.0092 0.0041 −0.0173 | 1.50 | 7.617 | 16 |
| 86 | Mg 57 | −0.0123 −0.0158 −0.0000 | 1.76 | 8.598 | 5 |
| 87 | Mg 57 | −0.0095 0.0114 0.0134 | 1.71 | 6.880 | 16 |
| 88 | Mg 59 | −0.0092 0.0041 −0.0173 | 1.30 | 7.230 | 5 |
| 89 | Mg 59 | −0.0123 −0.0158 −0.0000 | 1.56 | 7.667 | 15 |
| 90 | Mg 59 | −0.0095 0.0114 0.0134 | 1.69 | 7.137 | 17 |
| 91 | Mg 61 | −0.0092 0.0041 −0.0173 | 2.01 | 7.531 | 16 |
| 92 | Mg 61 | −0.0123 −0.0158 −0.0000 | 1.84 | 8.013 | 49 |
| 93 | Mg 61 | −0.0095 0.0114 0.0134 | 1.30 | 7.498 | 5 |
| 94 | Mg 63 | −0.0092 0.0041 −0.0173 | 1.56 | 6.589 | 18 |
| 95 | Mg 63 | −0.0123 −0.0158 −0.0000 | 1.59 | 8.118 | 21 |
| 97 | Mg 65 | −0.0092 0.0041 −0.0173 | 1.26 | 6.524 | 5 |
| 98 | Mg 65 | −0.0123 −0.0158 −0.0000 | 1.41 | 8.172 | 18 |
| 99 | Mg 65 | −0.0095 0.0114 0.0134 | 1.05 | 6.628 | 41 |
| 100 | Mg 67 | −0.0092 0.0041 −0.0173 | 0.97 | 5.529 | 29 |
| 101 | Mg 67 | −0.0123 −0.0158 −0.0000 | 1.25 | 6.429 | 15 |
| 102 | Mg 67 | −0.0095 0.0114 0.0134 | 1.12 | 5.508 | 5 |
| 103 | Mg 69 | −0.0092 0.0041 −0.0173 | 0.99 | 4.688 | 19 |
| 104 | Mg 69 | −0.0123 −0.0158 −0.0000 | 0.96 | 5.668 | 31 |
| 105 | Mg 69 | −0.0095 0.0114 0.0134 | 0.83 | 6.018 | 5 |
| 106 | Mg 71 | −0.0092 0.0041 −0.0173 | 1.30 | 6.049 | 15 |
| 107 | Mg 71 | −0.0123 −0.0158 −0.0000 | 1.36 | 6.699 | 16 |
| 108 | Mg 71 | −0.0095 0.0114 0.0134 | 1.82 | 7.128 | 46 |
| 109 | K 73 | −0.0092 0.0041 −0.0173 | 0.67 | 1.782 | 21 |
| 110 | K 73 | −0.0123 −0.0158 −0.0000 | 0.70 | 3.068 | 27 |
| 111 | K 73 | −0.0095 0.0114 0.0134 | 0.25 | 1.957 | 15 |
| 112 | Rb 75 | −0.0092 0.0041 −0.0173 | 0.24 | 1.965 | 37 |
| 113 | Rb 75 | −0.0123 −0.0158 −0.0000 | 0.72 | 3.175 | 13 |
| 114 | Rb 75 | −0.0095 0.0114 0.0134 | 0.60 | 2.596 | 25 |
| 115 | Rb 77 | −0.0092 0.0041 −0.0173 | 0.55 | 2.179 | 17 |
| 116 | Rb 77 | −0.0123 −0.0158 −0.0000 | 0.54 | 1.149 | 38 |
| 117 | Rb 77 | −0.0095 0.0114 0.0134 | 0.30 | 2.031 | 19 |
| 118 | Rb 79 | −0.0092 0.0041 −0.0173 | 0.31 | 2.774 | 14 |
| 119 | Rb 79 | −0.0123 −0.0158 −0.0000 | 0.76 | 1.927 | 26 |
| 120 | Rb 79 | −0.0095 0.0114 0.0134 | 0.57 | 2.159 | 17 |
| 121 | Rb 81 | −0.0092 0.0041 −0.0173 | 0.43 | 2.085 | 23 |
| 122 | Rb 81 | −0.0123 −0.0158 −0.0000 | 0.17 | 1.609 | 16 |
| 123 | Rb 81 | −0.0095 0.0114 0.0134 | 0.42 | 1.936 | 5 |
| 124 | Au 83 | −0.0092 0.0041 −0.0173 | 1.67 | 11.311 | 12 |
| 125 | Au 83 | −0.0123 −0.0158 −0.0000 | 1.74 | 9.541 | 5 |
| 126 | Au 83 | −0.0095 0.0114 0.0134 | 4.08 | 18.697 | 20 |
| 127 | Au 85 | −0.0092 0.0041 −0.0173 | 1.96 | 8.933 | 12 |
| 128 | Au 85 | −0.0123 −0.0158 −0.0000 | 1.81 | 8.165 | 24 |
| 129 | Au 85 | −0.0095 0.0114 0.0134 | 4.06 | 20.067 | 13 |
| 130 | Au 87 | −0.0092 0.0041 −0.0173 | 1.64 | 9.411 | 36 |
| 131 | Au 87 | −0.0123 −0.0158 −0.0000 | 1.37 | 9.139 | 22 |
| 132 | Au 87 | −0.0095 0.0114 0.0134 | 3.82 | 19.713 | 13 |
| 133 | Au 89 | −0.0092 0.0041 −0.0173 | 3.12 | 12.718 | 16 |
| 134 | Au 89 | −0.0123 −0.0158 −0.0000 | 2.09 | 10.981 | 16 |
| 135 | Au 89 | −0.0095 0.0114 0.0134 | 3.57 | 17.591 | 21 |
| 136 | H 1 | 0.0092 −0.0041 0.0173 | 0.76 | 4.060 | 17 |
| 137 | H 1 | 0.0123 0.0158 0.0000 | 0.99 | 3.967 | 5 |
| 138 | H 1 | 0.0095 −0.0114 −0.0134 | 0.55 | 3.900 | 32 |
| 139 | H 3 | 0.0092 −0.0041 0.0173 | 1.10 | 4.962 | 15 |
| 140 | H 3 | 0.0123 0.0158 0.0000 | 0.46 | 2.446 | 5 |
| 141 | H 3 | 0.0095 −0.0114 −0.0134 | 0.65 | 2.885 | 49 |
| 142 | H 5 | 0.0092 −0.0041 0.0173 | 0.71 | 2.004 | 15 |
| 143 | H 5 | 0.0123 0.0158 0.0000 | 0.80 | 4.200 | 29 |
| 144 | H 5 | 0.0095 −0.0114 −0.0134 | 0.66 | 3.343 | 23 |
| 145 | H 7 | 0.0092 −0.0041 0.0173 | 0.69 | 3.490 | 29 |
| 146 | H 7 | 0.0123 0.0158 0.0000 | 0.61 | 3.479 | 5 |
| 147 | H 7 | 0.0095 −0.0114 −0.0134 | 0.56 | 3.288 | 5 |
| 148 | H 9 | 0.0092 −0.0041 0.0173 | 1.26 | 6.121 | 5 |
| 149 | H 9 | 0.0123 0.0158 0.0000 | 0.77 | 5.162 | 20 |
| 150 | H 9 | 0.0095 −0.0114 −0.0134 | 2.38 | 10.440 | 16 |
| 151 | H 11 | 0.0092 −0.0041 0.0173 | 0.83 | 2.455 | 5 |
| 152 | H 11 | 0.0123 0.0158 0.0000 | 0.99 | 4.533 | 17 |
| 153 | H 11 | 0.0095 −0.0114 −0.0134 | 0.89 | 3.986 | 5 |
| 154 | H 13 | 0.0092 −0.0041 0.0173 | 0.62 | 3.281 | 18 |
| 155 | H 13 | 0.0123 0.0158 0.0000 | 0.77 | 3.923 | 18 |
| 156 | H 13 | 0.0095 −0.0114 −0.0134 | 0.43 | 3.137 | 40 |
| 157 | H 15 | 0.0092 −0.0041 0.0173 | 1.12 | 4.320 | 19 |
| 158 | H 15 | 0.0123 0.0158 0.0000 | 1.01 | 4.592 | 19 |
| 159 | H 15 | 0.0095 −0.0114 −0.0134 | 2.26 | 11.893 | 5 |
| 160 | H 17 | 0.0092 −0.0041 0.0173 | 0.35 | 2.007 | 15 |
| 161 | H 17 | 0.0123 0.0158 0.0000 | 1.10 | 4.644 | 22 |
| 162 | H 17 | 0.0095 −0.0114 −0.0134 | 0.76 | 3.620 | 5 |
| 163 | H 19 | 0.0092 −0.0041 0.0173 | 0.23 | 2.054 | 21 |
| 164 | H 19 | 0.0123 0.0158 0.0000 | 0.93 | 4.895 | 15 |
| 165 | H 19 | 0.0095 −0.0114 −0.0134 | 0.78 | 3.367 | 5 |
| 166 | H 21 | 0.0092 −0.0041 0.0173 | 1.41 | 6.589 | 5 |
| 167 | H 21 | 0.0123 0.0158 0.0000 | 0.78 | 5.291 | 5 |
| 168 | H 21 | 0.0095 −0.0114 −0.0134 | 2.24 | 10.773 | 16 |
| 169 | H 23 | 0.0092 −0.0041 0.0173 | 0.89 | 3.807 | 5 |
| 170 | H 23 | 0.0123 0.0158 0.0000 | 0.76 | 3.471 | 18 |
| 171 | H 23 | 0.0095 −0.0114 −0.0134 | 0.75 | 3.188 | 22 |
| 172 | H 25 | 0.0092 −0.0041 0.0173 | 0.38 | 2.265 | 24 |
| 173 | H 25 | 0.0123 0.0158 0.0000 | 0.67 | 4.411 | 19 |
| 174 | H 25 | 0.0095 −0.0114 −0.0134 | 0.80 | 3.306 | 14 |
| 175 | H 27 | 0.0092 −0.0041 0.0173 | 1.29 | 5.793 | 14 |
| 176 | H 27 | 0.0123 0.0158 0.0000 | 1.46 | 5.530 | 40 |
| 177 | H 27 | 0.0095 −0.0114 −0.0134 | 2.12 | 10.431 | 5 |
| 178 | H 29 | 0.0092 −0.0041 0.0173 | 0.86 | 3.580 | 17 |
| 179 | H 29 | 0.0123 0.0158 0.0000 | 0.75 | 3.695 | 15 |
| 180 | H 29 | 0.0095 −0.0114 −0.0134 | 0.84 | 3.194 | 19 |
| 181 | H 31 | 0.0092 −0.0041 0.0173 | 0.13 | 1.920 | 21 |
| 182 | H 31 | 0.0123 0.0158 0.0000 | 0.99 | 4.653 | 16 |
| 183 | H 31 | 0.0095 −0.0114 −0.0134 | 0.71 | 3.699 | 19 |
| 184 | H 33 | 0.0092 −0.0041 0.0173 | 0.70 | 4.489 | 5 |
| 185 | H 33 | 0.0123 0.0158 0.0000 | 0.96 | 4.285 | 5 |
| 186 | H 33 | 0.0095 −0.0114 −0.0134 | 2.77 | 12.832 | 15 |
| 187 | H 35 | 0.0092 −0.0041 0.0173 | 0.86 | 3.906 | 26 |
| 188 | H 35 | 0.0123 0.0158 0.0000 | 0.77 | 3.930 | 5 |
| 189 | H 35 | 0.0095 −0.0114 −0.0134 | 1.11 | 4.125 | 5 |
| 190 | H 37 | 0.0092 −0.0041 0.0173 | 1.56 | 7.933 | 21 |
| 191 | H 37 | 0.0123 0.0158 0.0000 | 1.16 | 4.817 | 5 |
| 192 | H 37 | 0.0095 −0.0114 −0.0134 | 1.54 | 8.817 | 5 |
| 193 | H 39 | 0.0092 −0.0041 0.0173 | 0.71 | 4.913 | 5 |
| 194 | H 39 | 0.0123 0.0158 0.0000 | 1.04 | 4.634 | 5 |
| 195 | H 39 | 0.0095 −0.0114 −0.0134 | 2.28 | 11.636 | 14 |
| 196 | H 41 | 0.0092 −0.0041 0.0173 | 0.78 | 3.955 | 19 |
| 197 | H 41 | 0.0123 0.0158 0.0000 | 0.48 | 2.639 | 17 |
| 198 | H 41 | 0.0095 −0.0114 −0.0134 | 0.63 | 4.512 | 20 |
| 199 | H 43 | 0.0092 −0.0041 0.0173 | 1.11 | 4.987 | 17 |
| 200 | H 43 | 0.0123 0.0158 0.0000 | 0.70 | 3.280 | 15 |
| 201 | H 43 | 0.0095 −0.0114 −0.0134 | 1.27 | 3.857 | 20 |
| 202 | H 45 | 0.0092 −0.0041 0.0173 | 0.29 | 2.396 | 23 |
| 203 | H 45 | 0.0123 0.0158 0.0000 | 0.98 | 4.065 | 5 |
| 204 | H 45 | 0.0095 −0.0114 −0.0134 | 0.58 | 2.989 | 5 |
| 205 | H 47 | 0.0092 −0.0041 0.0173 | 0.60 | 4.844 | 18 |
| 206 | H 47 | 0.0123 0.0158 0.0000 | 0.09 | 1.932 | 5 |
| 207 | H 47 | 0.0095 −0.0114 −0.0134 | 0.66 | 4.710 | 5 |
| 208 | H 49 | 0.0092 −0.0041 0.0173 | 1.24 | 5.487 | 17 |
| 209 | H 49 | 0.0123 0.0158 0.0000 | 0.82 | 2.634 | 23 |
| 210 | H 49 | 0.0095 −0.0114 −0.0134 | 1.26 | 4.044 | 20 |
| 211 | H 51 | 0.0092 −0.0041 0.0173 | 1.38 | 4.985 | 19 |
| 212 | H 51 | 0.0123 0.0158 0.0000 | 0.87 | 4.684 | 17 |
| 213 | H 51 | 0.0095 −0.0114 −0.0134 | 2.30 | 11.253 | 23 |
| 214 | H 53 | 0.0092 −0.0041 0.0173 | 1.03 | 5.278 | 19 |
| 215 | H 53 | 0.0123 0.0158 0.0000 | 0.33 | 2.852 | 21 |
| 216 | H 53 | 0.0095 −0.0114 −0.0134 | 0.42 | 4.178 | 15 |
| 217 | Mg 55 | 0.0092 −0.0041 0.0173 | 1.72 | 6.905 | 5 |
| 218 | Mg 55 | 0.0123 0.0158 0.0000 | 1.65 | 8.085 | 16 |
| 219 | Mg 55 | 0.0095 −0.0114 −0.0134 | 1.40 | 7.261 | 40 |
| 220 | Mg 57 | 0.0092 −0.0041 0.0173 | 1.61 | 7.615 | 16 |
| 221 | Mg 57 | 0.0123 0.0158 0.0000 | 1.75 | 8.661 | 15 |
| 222 | Mg 57 | 0.0095 −0.0114 −0.0134 | 1.10 | 6.858 | 5 |
| 223 | Mg 59 | 0.0092 −0.0041 0.0173 | 1.66 | 7.246 | 14 |
| 224 | Mg 59 | 0.0123 0.0158 0.0000 | 1.58 | 7.759 | 16 |
| 225 | Mg 59 | 0.0095 −0.0114 −0.0134 | 1.23 | 7.171 | 5 |
| 226 | Mg 61 | 0.0092 −0.0041 0.0173 | 1.04 | 7.433 | 16 |
| 227 | Mg 61 | 0.0123 0.0158 0.0000 | 1.39 | 7.898 | 19 |
| 228 | Mg 61 | 0.0095 −0.0114 −0.0134 | 1.75 | 7.490 | 20 |
| 229 | Mg 63 | 0.0092 −0.0041 0.0173 | 1.12 | 6.517 | 5 |
| 230 | Mg 63 | 0.0123 0.0158 0.0000 | 1.70 | 8.052 | 5 |
| 231 | Mg 63 | 0.0095 −0.0114 −0.0134 | 1.55 | 6.743 | 5 |
| 232 | Mg 65 | 0.0092 −0.0041 0.0173 | 1.40 | 6.505 | 14 |
| 233 | Mg 65 | 0.0123 0.0158 0.0000 | 1.91 | 8.166 | 18 |
| 234 | Mg 65 | 0.0095 −0.0114 −0.0134 | 1.67 | 6.684 | 16 |
| 235 | Mg 67 | 0.0092 −0.0041 0.0173 | 1.30 | 5.509 | 26 |
| 236 | Mg 67 | 0.0123 0.0158 0.0000 | 1.37 | 6.376 | 5 |
| 237 | Mg 67 | 0.0095 −0.0114 −0.0134 | 1.17 | 5.602 | 16 |
| 238 | Mg 69 | 0.0092 −0.0041 0.0173 | 0.92 | 4.787 | 15 |
| 239 | Mg 69 | 0.0123 0.0158 0.0000 | 1.37 | 5.730 | 31 |
| 240 | Mg 69 | 0.0095 −0.0114 −0.0134 | 1.68 | 6.272 | 5 |
| 241 | Mg 71 | 0.0092 −0.0041 0.0173 | 1.17 | 6.038 | 5 |
| 242 | Mg 71 | 0.0123 0.0158 0.0000 | 1.37 | 6.625 | 23 |
| 243 | Mg 71 | 0.0095 −0.0114 −0.0134 | 1.08 | 7.040 | 19 |
| 244 | K 73 | 0.0092 −0.0041 0.0173 | 0.13 | 1.869 | 5 |
| 245 | K 73 | 0.0123 0.0158 0.0000 | 0.58 | 3.035 | 13 |
| 246 | K 73 | 0.0095 −0.0114 −0.0134 | 0.60 | 2.001 | 14 |
| 247 | Rb 75 | 0.0092 −0.0041 0.0173 | 0.58 | 1.787 | 13 |
| 248 | Rb 75 | 0.0123 0.0158 0.0000 | 0.64 | 3.410 | 15 |
| 249 | Rb 75 | 0.0095 −0.0114 −0.0134 | 0.44 | 2.398 | 13 |
| 250 | Rb 77 | 0.0092 −0.0041 0.0173 | 0.38 | 2.160 | 14 |
| 251 | Rb 77 | 0.0123 0.0158 0.0000 | −0.01 | 1.177 | 13 |
| 252 | Rb 77 | 0.0095 −0.0114 −0.0134 | 0.62 | 2.235 | 12 |
| 253 | Rb 79 | 0.0092 −0.0041 0.0173 | 0.90 | 2.960 | 5 |
| 254 | Rb 79 | 0.0123 0.0158 0.0000 | 0.07 | 1.891 | 5 |
| 255 | Rb 79 | 0.0095 −0.0114 −0.0134 | 0.31 | 2.107 | 18 |
| 256 | Rb 81 | 0.0092 −0.0041 0.0173 | 0.45 | 2.025 | 14 |
| 257 | Rb 81 | 0.0123 0.0158 0.0000 | 0.55 | 1.684 | 13 |
| 258 | Rb 81 | 0.0095 −0.0114 −0.0134 | 0.39 | 1.866 | 16 |
| 259 | Au 83 | 0.0092 −0.0041 0.0173 | 2.91 | 11.318 | 13 |
| 260 | Au 83 | 0.0123 0.0158 0.0000 | 2.22 | 9.752 | 13 |
| 261 | Au 83 | 0.0095 −0.0114 −0.0134 | 3.22 | 17.505 | 27 |
| 262 | Au 85 | 0.0092 −0.0041 0.0173 | 1.81 | 9.576 | 13 |
| 263 | Au 85 | 0.0123 0.0158 0.0000 | 1.70 | 9.339 | 12 |
| 264 | Au 85 | 0.0095 −0.0114 −0.0134 | 3.88 | 19.279 | 16 |
| 265 | Au 87 | 0.0092 −0.0041 0.0173 | 2.16 | 9.269 | 13 |
| 266 | Au 87 | 0.0123 0.0158 0.0000 | 2.21 | 7.911 | 16 |
| 267 | Au 87 | 0.0095 −0.0114 −0.0134 | 4.26 | 20.330 | 14 |
| 268 | Au 89 | 0.0092 −0.0041 0.0173 | 2.07 | 12.910 | 26 |
| 269 | Au 89 | 0.0123 0.0158 0.0000 | 2.16 | 10.017 | 12 |
| 270 | Au 89 | 0.0095 −0.0114 −0.0134 | 3.63 | 18.214 | 13 |

## The run that the report quotes

```
DAV:   7    -0.816864406262E+03   -0.18073E-03   -0.16674E-03   968   0.198E-01    0.174E+00
DAV:   8    -0.816864465018E+03   -0.58757E-04   -0.71856E-04   960   0.106E-01    0.680E-01
DAV:   9    -0.816864493399E+03   -0.28381E-04   -0.29144E-04   968   0.687E-02    0.376E-01
DAV:  10    -0.816864495190E+03   -0.17907E-05   -0.10796E-04   688   0.385E-02    0.237E-01
DAV:  11    -0.816864496540E+03   -0.13498E-05   -0.48155E-05   504   0.335E-02    0.110E-01
DAV:  12    -0.816864498851E+03   -0.23115E-05   -0.37341E-05   744   0.200E-02    0.750E-02
DAV:  13    -0.816864498283E+03    0.56796E-06   -0.90461E-06   392   0.155E-02
   1 F= -.81686450E+03 E0= -.81686450E+03  d E =-.558779E-95
```

```
  FREE ENERGIE OF THE ION-ELECTRON SYSTEM (eV)
  ---------------------------------------------------
  free  energy   TOTEN  =      -816.86449828 eV

  energy  without entropy=     -816.86449828  energy(sigma->0) =     -816.86449828
 POSITION                                       TOTAL-FORCE (eV/Angst)
 -----------------------------------------------------------------------------------
     -6.57265     -0.83077     -8.12873         0.006105     -0.015869     -0.002507
    -10.84558     -2.80682      0.19183         0.005707     -0.015095     -0.002735
    -12.16965     -1.18403     -1.82324        -0.003239      0.003101     -0.002522
     -3.44132     -1.18950     -1.82895        -0.001712      0.005110     -0.002446
     -2.08073     -0.24807      0.42180        -0.003936      0.007402     -0.012858
    -10.80906     -0.24259      0.42752        -0.004241      0.008559     -0.011908
     -7.88244     -2.86124      0.15250         0.008894     -0.000087     -0.003133
     -9.54080      6.20050      0.17834         0.009322     -0.000273     -0.003248
     -7.92864     -3.48913     -2.74193        -0.001112      0.018712      0.005153
     -5.13161      3.59109      5.59875        -0.002692      0.019593      0.006247
     -7.91303     -0.29251      0.26037        -0.012487      0.006908     -0.009628
    -16.64136     -0.28703      0.26608        -0.011650      0.006692     -0.009851
     -4.97404     -2.83227      0.10921         0.010161     -0.007028     -0.003632
    -13.70237     -2.82680      0.11492         0.010462     -0.006940     -0.004790
     -6.38350      3.75830     -5.34395        -0.040429      0.133437      0.137796
    -10.65644      1.78225      2.97662        -0.001538     -0.002518     -0.012653
     -4.97979     -0.25898      0.41095        -0.003235     -0.006358      0.004589
    -13.70812     -0.25351      0.41666        -0.002640     -0.006553      0.004582
    -11.02314      4.52638      2.03085         0.004819     -0.000197      0.009239
     -9.36478     -4.53537      2.00501         0.004470      0.000712      0.008875
     -9.00239     -5.98497     -1.20269         0.005460      0.015436     -0.002571
    -10.66076      3.07677     -1.17685         0.005595      0.015559     -0.002419
     -9.33993     -1.97487      2.07223        -0.006589      0.003268     -0.001162
     -5.06699      0.00118     -6.24833        -0.005987      0.002793     -0.001223
     -6.46309     -4.64734      1.86090         0.006901      0.009448      0.004811
     -8.12145      4.41440      1.88674         0.006888      0.009481      0.004545
    -14.04654      1.61441      3.00063        -0.012828     -0.010494     -0.001553
     -5.31821      1.60894      2.99491        -0.013146     -0.010180     -0.001343
     -6.40841     -2.04401      2.06212        -0.008501      0.008565      0.001054
     -8.06678      7.01773      2.08796        -0.008065      0.008528      0.000752
     -7.94692     -2.60718     -6.46333         0.008798     -0.009623      0.009974
     -5.14989      4.47303      1.87735         0.008498     -0.009071      0.009873
     -5.42325      2.87269     -1.15916        -0.003976     -0.001392      0.014267
     -9.69618      0.89664      7.16141        -0.003972     -0.001547      0.014887
     -8.03176     -0.08674     -6.25158        -0.008912      0.010150      0.004489
    -12.30469     -2.06279      2.06898        -0.008889      0.010660      0.004154
     -9.34342     -7.84899     -3.87936         0.005409     -0.014716     -0.003856
    -11.00178      1.21275     -3.85352         0.005324     -0.014753     -0.003632
    -13.71277     -3.20194     -2.86092        -0.018781      0.096654      0.170718
     -4.98444     -3.20741     -2.86664         0.007251     -0.011459      0.011344
    -12.18784     -1.17198     -4.24628         0.015150     -0.006032     -0.005756
     -9.39081      5.90823      4.09440         0.014817     -0.006882     -0.006971
     -9.57690     -1.72430     -1.76980        -0.020399      0.013943      0.009562
     -6.77987      5.35592      6.57088        -0.019614      0.013884      0.009296
     -8.71928      0.20870     -2.79067         0.003119     -0.010942      0.008696
    -12.99222     -1.76735      5.52989         0.003533     -0.010594      0.008398
     -9.54317     -1.59607     -4.26699         0.033357     -0.005111      0.004715
     -6.74614      5.48415      4.07369         0.033505     -0.004964      0.004434
    -15.16439     -1.42067     -1.80255        -0.025454      0.002924      0.008517
     -6.43606     -1.42614     -1.80827        -0.027331      0.004140      0.009179
     -9.42388     -1.23247      4.69061        -0.006098      0.010970     -0.014869
     -5.15095      0.74358     -3.62996        -0.006251      0.011536     -0.014992
     -6.57624     -1.24810     -4.26300         0.026127     -0.003107     -0.011576
    -10.84918     -3.22415      4.05756         0.024786     -0.001246     -0.010991
     -3.54054     -1.44496      0.15507        -0.004934      0.004755     -0.014041
    -12.26887     -1.43948      0.16078        -0.005245      0.004224     -0.013111
    -11.02457      7.57715      0.16977         0.008565     -0.006013     -0.009406
     -9.36621     -1.48460      0.14393         0.010175     -0.006867     -0.009660
     -6.43331     -1.45259      0.15052         0.003891     -0.002510     -0.012095
    -15.16164     -1.44712      0.15623         0.002844     -0.002160     -0.011188
     -6.53874     -1.36926     -6.20650         0.011857      0.004721      0.021881
    -10.81168     -3.34532      2.11406         0.012929      0.003099      0.022218
     -7.88056     -3.37264      2.11761        -0.002811     -0.003326      0.012781
     -9.53893      5.68911      2.14345        -0.002362     -0.002211      0.013096
     -9.44390     -1.48460     -6.23301        -0.021420      0.000616      0.007312
     -6.64687      5.59562      2.10768        -0.021526     -0.000016      0.008219
    -13.70834     -1.19343     -3.07860        -0.008633      0.013483     -0.008197
     -4.98001     -1.19891     -3.08431        -0.006678      0.001388     -0.005123
    -10.60492     -0.53934     -3.00394        -0.019627      0.004105      0.012484
     -7.80789      6.54088      5.33675        -0.020921      0.003539      0.013649
     -7.99772     -1.52664     -2.97608         0.014673     -0.011891     -0.005970
     -5.20069      5.55358      5.36461         0.013199     -0.011687     -0.006270
    -12.16434     -0.23808      3.79821         0.003161      0.001240      0.013760
     -7.89141      1.73797     -4.52236         0.005879      0.005508      0.012084
    -10.91595     -4.00520     -2.26288         0.002815      0.001267     -0.008834
     -8.11892      3.07501      6.07781        -0.000779      0.003116     -0.009088
    -10.86195     -6.29016     -5.59965         0.000749      0.015211      0.006063
     -8.06492      0.79006      2.74103         0.006517      0.012770      0.004820
    -12.36417      2.24850      0.84550         0.007730      0.016102     -0.017843
     -3.63584      2.24302      0.83979         0.009855      0.015705     -0.014641
     -8.00593      3.89713     -0.97480        -0.008881     -0.010433      0.005707
     -6.34756     -5.16461     -1.00064        -0.006516     -0.007844      0.001358
     -7.99393     -4.44173     -4.09282        -0.009700     -0.008874     -0.032555
     -5.19690      2.63849      4.24786        -0.014427     -0.008935     -0.031670
    -13.64028     -4.18020     -4.16810         0.083041     -0.260332     -0.314466
    -10.83372      2.88863      4.15917         0.007899     -0.002778      0.000397
     -5.25107      1.77554     -2.35592        -0.028857     -0.004200      0.001572
     -9.52401     -0.20051      5.96464        -0.029227     -0.003747      0.000168
     -9.15971     -6.92004     -2.52660         0.012921     -0.010998      0.020637
    -10.81807      2.14170     -2.50076         0.013086     -0.011153      0.020627
 -----------------------------------------------------------------------------------
    total drift:                                0.002873      0.000704     -0.001362
```

## Frequencies at the wave vectors that the supercell holds, in THz

(0.500, 0.500, 0.500): 0.74 0.82 0.92 1.01 1.10 1.14 1.19 1.28 1.38 1.44 1.50 1.54 1.68 1.78 1.89 2.00 2.07 2.12 2.24 2.27 2.42 2.46 2.71 2.88 2.92 2.99 3.01 3.21 3.71 3.79 4.24 4.49 4.75 4.92 5.18 5.50 5.62 5.72 5.81 5.98 6.06 6.20 6.23 6.35 6.56 6.71 7.40 7.51 7.80 8.26 8.52 10.71 11.62 11.67 11.72 12.47 13.18 13.87 14.11 14.48 14.89 15.04 15.11 16.08 16.69 17.14 17.40 17.74 17.90 19.07 19.57 19.86 20.50 21.65 22.98 23.86 23.92 24.73 25.05 25.29 25.40 25.75 25.91 25.96 26.19 26.42 26.66 27.15 27.46 27.68 27.99 28.12 28.31 28.85 29.01 29.22 29.52 30.08 30.76 31.00 31.16 31.57 31.83 32.29 32.45 32.82 32.88 33.42 33.74 34.14 34.41 34.66 34.73 34.94 34.98 35.45 35.74 36.03 36.10 37.25 37.92 38.61 39.09 39.84 40.98 41.53 42.59 53.12 53.32 53.71 54.13 62.01 62.16 62.26 62.49

These are from before the later check of the soft modes' tests.

Further known sources of error: the form of the fit or interpolation.
